# A search under pressure: K3CrB2O6

DFT here is VASP in r²SCAN+rVV10.

P1 at 15 GPa, as DFT relaxed it:
C2/c; a 12.768, b 8.787, c 4.729, α 90.0, β 107.5, γ 90.0
K 4e 0.000 0.937 0.250
K 8f 0.257 0.405 0.924
Cr 4e 0.000 0.585 0.250
B 8f 0.110 0.281 0.347
O 8f 0.908 0.720 0.954
O 8f 0.909 0.419 0.020
O 8f 0.854 0.157 0.990
K has 6 or 8 O at 2.44–2.98 Å; Cr has 6 O at 1.94–1.98 Å; B has 3 O at 1.33–1.42 Å.

VASP's OSZICAR for P1 at 15 GPa, and the stress from its OUTCAR, to which the script adds a correction for the finite basis (the Pulay stress):
       N       E                     dE             d eps       ncg     rms          rms(c)
DAV:   1     0.393812654616E+04    0.39381E+04   -0.75940E+04  7776   0.192E+03
DAV:   2     0.512494985674E+03   -0.34256E+04   -0.32870E+04 11216   0.103E+03
DAV:   3    -0.231933358235E+03   -0.74443E+03   -0.69603E+03 14336   0.475E+02
DAV:   4    -0.334365320979E+03   -0.10243E+03   -0.99412E+02 14320   0.186E+02
DAV:   5    -0.344085807018E+03   -0.97205E+01   -0.93635E+01 14336   0.648E+01
DAV:   6    -0.345584862846E+03   -0.14991E+01   -0.14448E+01 14336   0.222E+01    0.582E+01
DAV:   7    -0.234132429602E+03    0.11145E+03   -0.14782E+02 12896   0.880E+01    0.266E+01
DAV:   8    -0.235550798587E+03   -0.14184E+01   -0.25306E+01 13592   0.338E+01    0.204E+01
DAV:   9    -0.234865374421E+03    0.68542E+00   -0.69347E+00 13720   0.172E+01    0.135E+01
DAV:  10    -0.234948913743E+03   -0.83539E-01   -0.23426E+00 13464   0.115E+01    0.602E+00
DAV:  11    -0.235042158839E+03   -0.93245E-01   -0.25624E-01 14008   0.469E+00    0.200E+00
DAV:  12    -0.235042057358E+03    0.10148E-03   -0.10729E-01 13032   0.306E+00    0.104E+00
DAV:  13    -0.235045507187E+03   -0.34498E-02   -0.15435E-02 13776   0.936E-01    0.726E-01
DAV:  14    -0.235047915127E+03   -0.24079E-02   -0.32147E-03 13352   0.407E-01    0.327E-01
DAV:  15    -0.235048607090E+03   -0.69196E-03   -0.16275E-03 13128   0.312E-01    0.781E-02
DAV:  16    -0.235048619882E+03   -0.12792E-04   -0.27416E-04 13568   0.163E-01    0.410E-02
DAV:  17    -0.235048638816E+03   -0.18934E-04   -0.87144E-05 11808   0.648E-02    0.284E-02
DAV:  18    -0.235048626996E+03    0.11820E-04   -0.14668E-05  7048   0.496E-02    0.136E-02
DAV:  19    -0.235048629917E+03   -0.29203E-05   -0.74984E-06  6464   0.379E-02
   1 F= -.23504863E+03 E0= -.23504863E+03  d E =-.207284E-53  mag=     6.0000
  in kB     145.42036   145.01350   145.70013     0.00000    -0.00000     0.20230
  external pressure =      145.38 kB  Pullay stress =        0.00 kB

P2 at 15 GPa, as DFT relaxed it:
P-1; a 5.303, b 6.334, c 7.753, α 92.8, β 99.6, γ 100.2
K 2i 0.277 0.012 0.623
K 2i 0.000 0.323 0.800
K 2i 0.428 0.717 0.040
Cr 2i 0.348 0.346 0.344
B 2i 0.892 0.896 0.896
B 2i 0.809 0.422 0.446
O 2i 0.939 0.657 0.515
O 2i 0.622 0.346 0.560
O 2i 0.322 0.606 0.727
O 2i 0.155 0.338 0.114
O 2i 0.828 0.998 0.060
O 2i 0.251 0.047 0.267
K has 5 to 9 O at 2.41–3.03 Å; Cr has 6 O at 1.90–2.02 Å; B has 4 O at 1.39–1.56 Å.

VASP's OSZICAR for P2 at 15 GPa, and the stress from its OUTCAR, to which the script adds a correction for the finite basis (the Pulay stress):
       N       E                     dE             d eps       ncg     rms          rms(c)
DAV:   1     0.397113874801E+04    0.39711E+04   -0.75820E+04 15088   0.193E+03
DAV:   2     0.543575657908E+03   -0.34276E+04   -0.32925E+04 20928   0.103E+03
DAV:   3    -0.217528065093E+03   -0.76110E+03   -0.70911E+03 27768   0.475E+02
DAV:   4    -0.320184464178E+03   -0.10266E+03   -0.10014E+03 27776   0.190E+02
DAV:   5    -0.328815036820E+03   -0.86306E+01   -0.84024E+01 27776   0.646E+01
DAV:   6    -0.330029250500E+03   -0.12142E+01   -0.11695E+01 27760   0.218E+01    0.434E+01
DAV:   7    -0.239519027589E+03    0.90510E+02   -0.65740E+01 25544   0.723E+01    0.224E+01
DAV:   8    -0.234871701438E+03    0.46473E+01   -0.26678E+01 26480   0.388E+01    0.172E+01
DAV:   9    -0.234662037656E+03    0.20966E+00   -0.32093E+00 27048   0.131E+01    0.141E+01
DAV:  10    -0.234472072200E+03    0.18997E+00   -0.30807E+00 25296   0.143E+01    0.444E+00
DAV:  11    -0.234526248296E+03   -0.54176E-01   -0.41445E-01 26160   0.524E+00    0.188E+00
DAV:  12    -0.234506148303E+03    0.20100E-01   -0.18099E-01 25416   0.312E+00    0.145E+00
DAV:  13    -0.234511735061E+03   -0.55868E-02   -0.16257E-02 26944   0.132E+00    0.108E+00
DAV:  14    -0.234514797774E+03   -0.30627E-02   -0.12062E-02 24816   0.882E-01    0.431E-01
DAV:  15    -0.234516213466E+03   -0.14157E-02   -0.28927E-03 24728   0.621E-01    0.865E-02
DAV:  16    -0.234516286975E+03   -0.73509E-04   -0.50617E-04 26408   0.172E-01    0.493E-02
DAV:  17    -0.234516297110E+03   -0.10136E-04   -0.61529E-05 21528   0.656E-02    0.331E-02
DAV:  18    -0.234516303646E+03   -0.65354E-05   -0.13134E-05 13088   0.466E-02
   1 F= -.23451630E+03 E0= -.23451630E+03  d E =-.811406E-12  mag=     6.0000
  in kB     145.49359   145.63238   145.47292     0.48259     0.35540     0.25701
  external pressure =      145.53 kB  Pullay stress =        0.00 kB

P3 at 15 GPa, as DFT relaxed it:
C2/c; a 8.603, b 5.098, c 11.876, α 90.0, β 103.1, γ 90.0
K 8f 0.655 0.052 0.846
K 4e 0.500 0.565 0.750
Cr 4a 0.000 0.000 0.500
B 8f 0.336 0.031 0.912
O 8f 0.192 0.017 0.938
O 8f 0.608 0.260 0.627
O 8f 0.577 0.809 0.594
K has 6 or 8 O at 2.44–2.93 Å; Cr has 6 O at 1.95–2.00 Å; B has 3 O at 1.35–1.38 Å.

VASP's OSZICAR for P3 at 15 GPa, and the stress from its OUTCAR, to which the script adds a correction for the finite basis (the Pulay stress):
       N       E                     dE             d eps       ncg     rms          rms(c)
DAV:   1     0.392286371480E+04    0.39229E+04   -0.75031E+04  8800   0.194E+03
DAV:   2     0.535521000964E+03   -0.33873E+04   -0.32546E+04 12064   0.102E+03
DAV:   3    -0.222047040600E+03   -0.75757E+03   -0.70469E+03 16120   0.471E+02
DAV:   4    -0.326575505698E+03   -0.10453E+03   -0.10164E+03 16112   0.190E+02
DAV:   5    -0.335527395665E+03   -0.89519E+01   -0.86553E+01 16128   0.666E+01
DAV:   6    -0.336742951717E+03   -0.12156E+01   -0.11646E+01 16128   0.213E+01    0.542E+01
DAV:   7    -0.236325260500E+03    0.10042E+03   -0.15997E+02 14800   0.852E+01    0.258E+01
DAV:   8    -0.235992155496E+03    0.33311E+00   -0.16154E+01 15408   0.287E+01    0.205E+01
DAV:   9    -0.234858690475E+03    0.11335E+01   -0.63534E+00 15200   0.159E+01    0.138E+01
DAV:  10    -0.234804040409E+03    0.54650E-01   -0.28898E+00 15112   0.117E+01    0.612E+00
DAV:  11    -0.234884753799E+03   -0.80713E-01   -0.29631E-01 15760   0.478E+00    0.187E+00
DAV:  12    -0.234881604079E+03    0.31497E-02   -0.70829E-02 14984   0.246E+00    0.134E+00
DAV:  13    -0.234886434594E+03   -0.48305E-02   -0.92398E-03 15392   0.954E-01    0.885E-01
DAV:  14    -0.234892802019E+03   -0.63674E-02   -0.97465E-03 13648   0.716E-01    0.157E-01
DAV:  15    -0.234892969999E+03   -0.16798E-03   -0.13117E-03 16056   0.282E-01    0.879E-02
DAV:  16    -0.234893007399E+03   -0.37400E-04   -0.11150E-04 13688   0.842E-02    0.598E-02
DAV:  17    -0.234893051387E+03   -0.43987E-04   -0.71327E-05 12384   0.539E-02    0.246E-02
DAV:  18    -0.234893074738E+03   -0.23351E-04   -0.20488E-05  8112   0.370E-02    0.560E-03
DAV:  19    -0.234893078536E+03   -0.37979E-05   -0.58756E-06  6736   0.432E-02
   1 F= -.23489308E+03 E0= -.23489308E+03  d E =-.262164E-12  mag=     6.0002
  in kB     145.87341   145.96451   144.94170     0.00000    -0.00000    -0.14111
  external pressure =      145.59 kB  Pullay stress =        0.00 kB

S1 at 15 GPa, as DFT relaxed it:
Cc; a 5.815, b 16.276, c 6.264, α 90.0, β 114.3, γ 90.0
K 4a 0.181 0.173 0.463
K 4a 0.574 0.030 0.582
K 4a 0.669 0.144 0.110
Cr 4a 0.072 0.130 0.885
B 4a 0.644 0.481 0.643
B 4a 0.200 0.265 0.017
O 4a 0.309 0.084 0.186
O 4a 0.908 0.036 0.978
O 4a 0.228 0.055 0.742
O 4a 0.513 0.276 0.552
O 4a 0.785 0.277 0.374
O 4a 0.286 0.341 0.095
K has 6 or 7 O at 2.42–2.84 Å; Cr has 6 O at 1.95–2.01 Å; B has 3 O at 1.35–1.38 Å.

VASP's OSZICAR for S1 at 15 GPa, and the stress from its OUTCAR, to which the script adds a correction for the finite basis (the Pulay stress):
       N       E                     dE             d eps       ncg     rms          rms(c)
DAV:   1     0.393559210929E+04    0.39356E+04   -0.75707E+04 14528   0.190E+03
DAV:   2     0.541904435486E+03   -0.33937E+04   -0.32591E+04 20672   0.101E+03
DAV:   3    -0.222674777787E+03   -0.76458E+03   -0.71419E+03 26872   0.472E+02
DAV:   4    -0.325679894963E+03   -0.10301E+03   -0.10026E+03 26864   0.188E+02
DAV:   5    -0.334541507166E+03   -0.88616E+01   -0.85164E+01 26880   0.668E+01
DAV:   6    -0.335818210328E+03   -0.12767E+01   -0.12239E+01 26864   0.212E+01    0.539E+01
DAV:   7    -0.237101687716E+03    0.98717E+02   -0.18723E+02 25416   0.892E+01    0.260E+01
DAV:   8    -0.237157626138E+03   -0.55938E-01   -0.16627E+01 25344   0.296E+01    0.206E+01
DAV:   9    -0.235840430862E+03    0.13172E+01   -0.69787E+00 25576   0.193E+01    0.132E+01
DAV:  10    -0.235783405439E+03    0.57025E-01   -0.26171E+00 25464   0.102E+01    0.610E+00
DAV:  11    -0.235832477039E+03   -0.49072E-01   -0.28017E-01 26192   0.475E+00    0.203E+00
DAV:  12    -0.235842775611E+03   -0.10299E-01   -0.47943E-02 24848   0.214E+00    0.126E+00
DAV:  13    -0.235847212835E+03   -0.44372E-02   -0.11919E-02 25712   0.101E+00    0.733E-01
DAV:  14    -0.235851874388E+03   -0.46616E-02   -0.67478E-03 24112   0.622E-01    0.127E-01
DAV:  15    -0.235852110063E+03   -0.23567E-03   -0.63492E-04 25864   0.326E-01    0.701E-02
DAV:  16    -0.235852131598E+03   -0.21536E-04   -0.14495E-04 22912   0.108E-01    0.542E-02
DAV:  17    -0.235852153995E+03   -0.22396E-04   -0.31595E-05 15776   0.902E-02    0.163E-02
DAV:  18    -0.235852164919E+03   -0.10924E-04   -0.21811E-05 13384   0.487E-02    0.577E-03
DAV:  19    -0.235852167832E+03   -0.29128E-05   -0.70947E-06 11528   0.434E-02
   1 F= -.23585217E+03 E0= -.23585217E+03  d E =-.705491E-19  mag=     6.0001
  in kB     146.64862   145.30374   145.56969    -0.00000     0.00000    -0.10507
  external pressure =      145.84 kB  Pullay stress =        0.00 kB

KCrO2 at 15 GPa, as DFT relaxed it:
P63/mmc; a 2.959, b 2.959, c 11.425, α 90.0, β 90.0, γ 120.0
K 2c 0.333 0.667 0.250
Cr 2a 0.000 0.000 0.500
O 4f 0.333 0.667 0.912
K has 6 O at 2.52 Å; Cr has 6 O at 1.98 Å.

VASP's OSZICAR for KCrO2 at 15 GPa, and the stress from its OUTCAR, to which the script adds a correction for the finite basis (the Pulay stress):
       N       E                     dE             d eps       ncg     rms          rms(c)
DAV:   1     0.130531077648E+04    0.13053E+04   -0.37941E+04  5408   0.220E+03
DAV:   2     0.445329592433E+02   -0.12608E+04   -0.12122E+04  7120   0.103E+03
DAV:   3    -0.127154384426E+03   -0.17169E+03   -0.16818E+03  8960   0.366E+02
DAV:   4    -0.136710731491E+03   -0.95563E+01   -0.94048E+01  8272   0.875E+01
DAV:   5    -0.137477423679E+03   -0.76669E+00   -0.74725E+00  7840   0.200E+01
DAV:   6    -0.137589498831E+03   -0.11208E+00   -0.11159E+00  7936   0.573E+00    0.526E+01
DAV:   7    -0.887136365787E+02    0.48876E+02   -0.14552E+02  7680   0.124E+02    0.182E+01
DAV:   8    -0.896068550055E+02   -0.89322E+00   -0.71268E+00  7872   0.314E+01    0.147E+01
DAV:   9    -0.897064364038E+02   -0.99581E-01   -0.12972E+00  8240   0.110E+01    0.107E+01
DAV:  10    -0.896805884176E+02    0.25848E-01   -0.13964E+00  8288   0.164E+01    0.437E+00
DAV:  11    -0.897448018516E+02   -0.64213E-01   -0.10889E-01  7616   0.385E+00    0.137E+00
DAV:  12    -0.897331786434E+02    0.11623E-01   -0.52210E-02  8304   0.328E+00    0.789E-01
DAV:  13    -0.897346530610E+02   -0.14744E-02   -0.14590E-02  8000   0.159E+00    0.511E-01
DAV:  14    -0.897350941622E+02   -0.44110E-03   -0.13498E-03  8432   0.526E-01    0.234E-01
DAV:  15    -0.897352361128E+02   -0.14195E-03   -0.18559E-04  7264   0.166E-01    0.845E-02
DAV:  16    -0.897352820245E+02   -0.45912E-04   -0.99051E-05  8272   0.214E-01    0.239E-02
DAV:  17    -0.897352851875E+02   -0.31630E-05   -0.79131E-06  5920   0.517E-02    0.228E-02
DAV:  18    -0.897352837296E+02    0.14579E-05   -0.42078E-06  4800   0.261E-02
   1 F= -.89735284E+02 E0= -.89735284E+02  d E =-.615793E-23  mag=     5.9998
  in kB     139.33094   139.33094   139.11052    -0.00000    -0.00000     0.00000
  external pressure =      139.26 kB  Pullay stress =        0.00 kB

KBO2 at 15 GPa, as DFT relaxed it:
Cmce; a 4.738, b 10.092, c 6.523, α 90.0, β 90.0, γ 90.0
K 8f 0.000 0.176 0.927
B 8f 0.500 0.043 0.142
O 8e 0.250 0.089 0.250
O 8f 0.500 0.095 0.924
K has 8 O at 2.43–2.89 Å; B has 4 O at 1.45–1.51 Å.

VASP's OSZICAR for KBO2 at 15 GPa, and the stress from its OUTCAR, to which the script adds a correction for the finite basis (the Pulay stress):
       N       E                     dE             d eps       ncg     rms          rms(c)
DAV:   1    -0.145469562629E+03   -0.14547E+03   -0.29227E+00  8699   0.143E+01    0.232E+00
DAV:   2    -0.145455248134E+03    0.14314E-01   -0.18450E-01 10448   0.474E+00    0.102E+00
DAV:   3    -0.145454139338E+03    0.11088E-02   -0.43542E-02 10219   0.124E+00    0.462E-01
DAV:   4    -0.145454849580E+03   -0.71024E-03   -0.23468E-03 11264   0.481E-01    0.257E-01
DAV:   5    -0.145454961513E+03   -0.11193E-03   -0.12889E-03  9904   0.311E-01    0.102E-01
DAV:   6    -0.145454949835E+03    0.11678E-04   -0.99141E-05 10120   0.108E-01    0.780E-02
DAV:   7    -0.145454949422E+03    0.41284E-06   -0.93353E-05 10048   0.865E-02    0.155E-02
DAV:   8    -0.145454949982E+03   -0.56006E-06   -0.77469E-06  5816   0.288E-02
   1 F= -.14545495E+03 E0= -.14545495E+03  d E =-.104026E-13
  in kB     147.92697   147.60167   148.74043     0.00000    -0.00000     0.00000
  external pressure =      148.09 kB  Pullay stress =        0.00 kB
